# A pull to the peak of the stress for F1-1: Li20Zr2Ti

Its self-consistent runs, the preliminary ones and those for corrections included. Energies and band edges depend on the cutoff and k-points, and different programs and functionals share no zero
| Program | Functional | Cutoff (eV) | Cell | Å³/atom | k-points | Energy (eV) | Pressure (GPa) | Largest force (eV/Å) |
| --- | --- | --- | --- | --- | --- | --- | --- | --- |
| Our DFT code | r2scan+rvv10 | 500 | Li20Zr2Ti1 | 20.730 | 71 | −14991.21920 | 0.000 | 0.0001 |
| Our DFT code | r2scan+rvv10 | 500 | Li20Zr2Ti1 | 20.788 | 114 | −14991.20926 | 0.000 | 0.0025 |
| Our DFT code | r2scan+rvv10 | 500 | Li20Zr2Ti1 | 20.878 | 98 | −14991.21231 | −0.101 | 0.0009 |
| Our DFT code | r2scan+rvv10 | 500 | Li20Zr2Ti1 | 21.088 | 98 | −14991.20673 | −0.290 | 0.0003 |
| Our DFT code | r2scan+rvv10 | 500 | Li20Zr2Ti1 | 21.088 | 98 | −14991.20780 | −0.245 | 0.0008 |
| Our DFT code | r2scan+rvv10 | 500 | Li20Zr2Ti1 | 20.877 | 98 | −14991.20723 | −0.110 | 0.0005 |
| Our DFT code | r2scan+rvv10 | 500 | Li20Zr2Ti1 | 20.877 | 98 | −14991.20888 | −0.099 | 0.0008 |
| Our DFT code | r2scan+rvv10 | 500 | Li20Zr2Ti1 | 20.877 | 98 | −14991.20104 | −0.099 | 0.0004 |
| Our DFT code | r2scan+rvv10 | 500 | Li20Zr2Ti1 | 20.845 | 98 | −14991.21410 | −0.074 | 0.0005 |
| Our DFT code | r2scan+rvv10 | 500 | Li20Zr2Ti1 | 20.848 | 98 | −14991.21407 | −0.077 | 0.0009 |
| Our DFT code | r2scan+rvv10 | 500 | Li20Zr2Ti1 | 21.010 | 98 | −14991.15118 | −0.281 | 0.0015 |
| Our DFT code | r2scan+rvv10 | 500 | Li20Zr2Ti1 | 20.985 | 98 | −14991.16023 | −0.263 | 0.0008 |
| Our DFT code | r2scan+rvv10 | 500 | Li20Zr2Ti1 | 21.006 | 98 | −14991.16041 | −0.276 | 0.0007 |
| Our DFT code | r2scan+rvv10 | 500 | Li20Zr2Ti1 | 21.014 | 98 | −14991.16045 | −0.283 | 0.0019 |
| Our DFT code | r2scan+rvv10 | 500 | Li20Zr2Ti1 | 21.204 | 98 | −14991.03024 | −0.519 | 0.0001 |
| Our DFT code | r2scan+rvv10 | 500 | Li20Zr2Ti1 | 21.184 | 98 | −14991.03059 | −0.505 | 0.0008 |
| Our DFT code | r2scan+rvv10 | 500 | Li20Zr2Ti1 | 21.160 | 98 | −14991.03138 | −0.485 | 0.0013 |
| Our DFT code | r2scan+rvv10 | 500 | Li20Zr2Ti1 | 21.041 | 98 | −14991.03880 | −0.336 | 0.0004 |
| Our DFT code | r2scan+rvv10 | 500 | Li20Zr2Ti1 | 20.885 | 98 | −14991.03526 | −0.073 | 0.0006 |
| Our DFT code | r2scan+rvv10 | 500 | Li20Zr2Ti1 | 21.007 | 98 | −14991.03922 | −0.247 | 0.0008 |
| Our DFT code | r2scan+rvv10 | 500 | Li20Zr2Ti1 | 21.053 | 98 | −14991.04017 | −0.335 | 0.0006 |
| Our DFT code | r2scan+rvv10 | 500 | Li20Zr2Ti1 | 21.046 | 98 | −14991.04087 | −0.307 | 0.0004 |
| Our DFT code | r2scan+rvv10 | 500 | Li20Zr2Ti1 | 21.039 | 98 | −14991.04318 | −0.242 | 0.0020 |
| Our DFT code | r2scan+rvv10 | 500 | Li20Zr2Ti1 | 21.031 | 98 | −14991.03835 | −0.096 | 0.0001 |
| Our DFT code | r2scan+rvv10 | 500 | Li20Zr2Ti1 | 21.077 | 98 | −14991.04480 | −0.249 | 0.0003 |
| Our DFT code | r2scan+rvv10 | 500 | Li20Zr2Ti1 | 21.086 | 98 | −14991.04522 | −0.243 | 0.0004 |
| Our DFT code | r2scan+rvv10 | 500 | Li20Zr2Ti1 | 21.092 | 98 | −14991.04544 | −0.221 | 0.0007 |
